# A search for the whole electrode reaction for F2-1: KY6AgAuBr21

Its self-consistent runs, the preliminary ones and those for corrections included. Energies and band edges depend on the cutoff and k-points, and different programs and functionals share no zero
| Program | Functional | Cutoff (eV) | Cell | Å³/atom | k-points | Energy (eV) | Pressure (GPa) | Largest force (eV/Å) |
| --- | --- | --- | --- | --- | --- | --- | --- | --- |
| VASP | r2scan+rvv10 (spin) | 500 | Ag1Br1 | 24.320 | 10 | −32.67743 |  | 0.0000 |
| VASP | r2scan+rvv10 | 600 | Ag1Br1 | 23.739 | 8 | −32.68647 | 0.018 | 0.0000 |
| VASP | r2scan+rvv10 | 600 | Ag1Br1 | 23.739 | 22 | −32.70513 | −0.200 | 0.0000 |
| VASP | r2scan+rvv10 (spin) | 500 | Y2Br6 | 37.447 | 10 | −135.58333 |  | 0.0166 |
| VASP | r2scan+rvv10 | 600 | Y2Br6 | 34.638 | 8 | −135.63744 | −0.008 | 0.0019 |
| VASP | r2scan+rvv10 | 600 | Y2Br6 | 34.638 | 27 | −135.64186 | −0.003 | 0.0033 |
| VASP | r2scan+rvv10 (spin) | 500 | Ag2Au2Br8 | 29.422 | 9 | −244.30902 |  | 0.1347 |
| VASP | r2scan+rvv10 | 600 | Ag2Au2Br8 | 27.607 | 9 | −244.44621 | −0.007 | 0.0087 |
| VASP | r2scan+rvv10 | 600 | Ag2Au2Br8 | 27.607 | 40 | −244.44725 | 0.019 | 0.0120 |
| VASP | r2scan+rvv10 | 600 | Ag2Au2Br8 | 27.607 | 31 | −244.44721 | 0.020 | 0.0120 |
| VASP | r2scan+rvv10 (spin) | 500 | Y8Ag4 | 27.212 | 8 | −238.11041 |  | 0.1036 |
| VASP | r2scan+rvv10 | 600 | Y8Ag4 | 26.847 | 10 | −238.32603 | −0.011 | 0.0088 |
| VASP | r2scan+rvv10 (spin) | 500 | Y8Ag4 | 26.847 | 24 | −238.21440 |  | 0.0241 |
| VASP | r2scan+rvv10 | 500 | Y8Ag4 | 26.847 | 24 | −238.21441 |  | 0.0242 |
| VASP | r2scan+rvv10 | 600 | Y8Ag4 | 26.847 | 36 | −238.27914 | −0.071 | 0.0291 |
| VASP | r2scan+rvv10 (spin) | 500 | Y8Au4 | 26.173 | 9 | −366.74419 |  | 0.0487 |
| VASP | r2scan+rvv10 | 600 | Y8Au4 | 26.090 | 12 | −366.75593 | 0.006 | 0.0074 |
| VASP | r2scan+rvv10 (spin) | 500 | Y8Au4 | 26.090 | 24 | −366.67185 |  | 0.0247 |
| VASP | r2scan+rvv10 | 500 | Y8Au4 | 26.090 | 24 | −366.67185 |  | 0.0241 |
| VASP | r2scan+rvv10 | 600 | Y8Au4 | 26.090 | 36 | −366.70370 | 0.028 | 0.0329 |
| VASP | r2scan+rvv10 (spin) | 500 | Li1Br1 | 20.878 | 10 | −20.60768 |  | 0.0000 |
| VASP | r2scan+rvv10 | 600 | Li1Br1 | 20.242 | 8 | −20.60864 | 0.021 | 0.0000 |
| VASP | r2scan+rvv10 | 600 | Li1Br1 | 20.242 | 29 | −20.61835 | −0.082 | 0.0000 |
| VASP | r2scan+rvv10 (spin) | 500 | K8Li4Br12 | 31.038 | 5 | −283.89147 |  | 0.0260 |
| VASP | r2scan+rvv10 | 600 | K8Li4Br12 | 29.891 | 4 | −283.98665 | −0.004 | 0.0179 |
| VASP | r2scan+rvv10 | 600 | K8Li4Br12 | 29.891 | 14 | −283.98918 | −0.007 | 0.0120 |
| VASP | r2scan+rvv10 (spin) | 500 | Y2 | 33.668 | 15 | −40.14551 |  | 0.0000 |
| VASP | r2scan+rvv10 (spin) | 600 | Y2 | 33.427 | 30 | −40.15841 | −0.015 | 0.0000 |
| VASP | r2scan+rvv10 | 500 | Y2 | 33.427 | 64 | −40.06136 |  | 0.0000 |
| VASP | r2scan+rvv10 (spin) | 500 | Y2 | 33.427 | 64 | −40.15901 |  | 0.0000 |
| VASP | r2scan+rvv10 (spin) | 500 | Y2 | 33.427 | 64 | −40.09017 |  | 0.0000 |
| VASP | r2scan+rvv10 (spin) | 500 | Y4 | 33.427 | 80 | −80.14582 |  | 0.0040 |
| VASP | r2scan+rvv10 (spin) | 500 | Y2 | 33.427 | 64 | −40.15663 |  | 0.0000 |
| VASP | r2scan+rvv10 (spin) | 500 | Y4 | 33.427 | 58 | −80.29030 |  | 0.0071 |
| VASP | r2scan+rvv10 (spin) | 500 | Y2 | 33.427 | 80 | −40.15656 |  | 0.0000 |
| VASP | r2scan+rvv10 (spin) | 500 | Y4 | 33.427 | 80 | −80.12735 |  | 0.0000 |
| VASP | r2scan+rvv10 (spin) | 600 | Y2 | 33.427 | 135 | −40.15582 | −0.017 | 0.0000 |
